# A pull to the peak of the stress for S515-a: Zn3Ga8Co

Its self-consistent runs, the preliminary ones and those for corrections included. Energies and band edges depend on the cutoff and k-points, and different programs and functionals share no zero
| Program | Functional | Cutoff (eV) | Cell | Å³/atom | k-points | Energy (eV) | Pressure (GPa) | Largest force (eV/Å) |
| --- | --- | --- | --- | --- | --- | --- | --- | --- |
| Our DFT code | r2scan+rvv10 | 500 | Co2Zn6Ga16 | 16.538 | 18 | −90835.30742 | 0.008 | 0.0018 |
| Our DFT code | r2scan+rvv10 | 500 | Co2Zn6Ga16 | 16.538 | 30 | −90835.28711 | 0.028 | 0.0129 |
| Our DFT code | r2scan+rvv10 | 500 | Co2Zn6Ga16 | 16.610 | 27 | −90835.29246 | −0.243 | 0.0004 |
| Our DFT code | r2scan+rvv10 | 500 | Co2Zn6Ga16 | 16.846 | 27 | −90835.26259 | −1.418 | 0.0002 |
| Our DFT code | r2scan+rvv10 | 500 | Co2Zn6Ga16 | 16.580 | 27 | −90835.29292 | −0.084 | 0.0014 |
| Our DFT code | r2scan+rvv10 | 500 | Co2Zn6Ga16 | 16.582 | 27 | −90835.29292 | −0.096 | 0.0011 |
| Our DFT code | r2scan+rvv10 | 500 | Co2Zn6Ga16 | 16.702 | 98 | −90835.22521 | −0.407 | 0.0021 |
| Our DFT code | r2scan+rvv10 | 500 | Co2Zn6Ga16 | 16.726 | 98 | −90835.22541 | −0.534 | 0.0011 |
| Our DFT code | r2scan+rvv10 | 500 | Co2Zn6Ga16 | 16.729 | 98 | −90835.22541 | −0.546 | 0.0013 |
| Our DFT code | r2scan+rvv10 | 500 | Co2Zn6Ga16 | 16.899 | 98 | −90834.97582 | −0.951 | 0.0004 |
| Our DFT code | r2scan+rvv10 | 500 | Co2Zn6Ga16 | 16.939 | 98 | −90834.97645 | −1.141 | 0.0001 |
| Our DFT code | r2scan+rvv10 | 500 | Co2Zn6Ga16 | 17.123 | 98 | −90834.59005 | −1.595 | 0.0009 |
| Our DFT code | r2scan+rvv10 | 500 | Co2Zn6Ga16 | 17.281 | 98 | −90834.11191 | −2.168 | 0.0058 |
| Our DFT code | r2scan+rvv10 | 500 | Co2Zn6Ga16 | 17.174 | 98 | −90834.11775 | −1.758 | 0.0046 |
| Our DFT code | r2scan+rvv10 | 500 | Co2Zn6Ga16 | 17.124 | 98 | −90834.11874 | −1.582 | 0.0013 |
| Our DFT code | r2scan+rvv10 | 500 | Co2Zn6Ga16 | 17.098 | 98 | −90834.11883 | −1.462 | 0.0053 |
| Our DFT code | r2scan+rvv10 | 500 | Co2Zn6Ga16 | 17.112 | 98 | −90834.11886 | −1.524 | 0.0026 |
| Our DFT code | r2scan+rvv10 | 500 | Co2Zn6Ga16 | 17.034 | 98 | −90834.79605 | −1.383 | 0.0089 |
| Our DFT code | r2scan+rvv10 | 500 | Co2Zn6Ga16 | 17.121 | 98 | −90834.35125 | −1.495 | 0.0016 |
| Our DFT code | r2scan+rvv10 | 500 | Co2Zn6Ga16 | 17.180 | 98 | −90834.35307 | −1.749 | 0.0058 |
| Our DFT code | r2scan+rvv10 | 500 | Co2Zn6Ga16 | 17.152 | 98 | −90834.47558 | −1.641 | 0.0069 |
| Our DFT code | r2scan+rvv10 | 500 | Co2Zn6Ga16 | 17.168 | 98 | −90834.47576 | −1.716 | 0.0051 |
| Our DFT code | r2scan+rvv10 | 500 | Co2Zn6Ga16 | 17.147 | 98 | −90834.23100 | −1.613 | 0.0103 |
| Our DFT code | r2scan+rvv10 | 500 | Co2Zn6Ga16 | 17.174 | 98 | −90834.23131 | −1.742 | 0.0080 |
